# Ion migration: Sm4Au3Br11, polymorph S14

The nominal charges in Sm4Au3Br11 are Sm +2, Au +1 and Br -1.

Barrier for a Br vacancy to cross polymorph S14 over Br's own sites only, by nudged elastic bands in the learned potential, with a nominal charge that would be screened if this is a metal, as it was in the DFT relaxation (144 sites; 48 of 48 bands converged); each is a saddle above the lowest vacancy, and ± is the change in the limiting hop's own barrier in a larger box,
  though a way in more directions may need an earlier row's hop too, and share its error; indices refer to the smallest cell (a, b, c = 7.58, 8.07, 17.29 Å; α, β, γ = 89°, 79°, 89°), whose axes needn't be the conventional cell's; hops over 4.10 Å were tried only where needed to join the sites, so a barrier may be too high
crosses                    barrier (eV)
along [0 0 1]              1.18 ± 0.01
within the (1 0 0) planes  1.23 ± 0.04
in all three directions    1.40 ± 0.05

Barrier for an Sm vacancy to cross polymorph S14 over Sm's own sites only, by nudged elastic bands in the learned potential, with a nominal charge that would be screened if this is a metal, as it was in the DFT relaxation (144 sites; 14 of 14 bands converged); each is a saddle above the lowest vacancy, and ± is the change in the limiting hop's own barrier in a larger box,
  though a way in more directions may need an earlier row's hop too, and share its error; indices refer to the smallest cell (a, b, c = 7.58, 8.07, 17.29 Å; α, β, γ = 89°, 79°, 89°), whose axes needn't be the conventional cell's
crosses                    barrier (eV)
along [0 1 0]              1.47 ± 0.09
within the (1 0 0) planes  1.93 ± 0.03
in a further direction     no path among the hops tried

Barrier for an Au vacancy to cross polymorph S14 over Au's own sites only, by nudged elastic bands in the learned potential, with a nominal charge that would be screened if this is a metal, as it was in the DFT relaxation (144 sites; 12 of 16 bands converged); each is a saddle above the lowest vacancy, and ± is the change in the limiting hop's own barrier in a larger box,
  though a way in more directions may need an earlier row's hop too, and share its error; indices refer to the smallest cell (a, b, c = 7.58, 8.07, 17.29 Å; α, β, γ = 89°, 79°, 89°), whose axes needn't be the conventional cell's
crosses                    barrier (eV)
along [0 1 0]              1.43 ± 0.02
within the (0 0 1) planes  1.76 ± 0.01
in a further direction     no path among the hops tried

Configurations for which the potential warned that its answers are less reliable, which the errors here leave out
in                                     share (%)
the bands of Br                        100
the bands of Sm and Au taken together  100

Not in the ±: the barriers to crossing for Br may be far too high, and the easiest direction and ion may be others, since the search tried few hops beyond the shortest, and a missing hop can open an easier way.

Wall time and hardware
Nudged elastic bands of Br in the learned potential, 71 to 323 atoms, 88307 configurations: 63 s on one NVIDIA H100
Nudged elastic bands of Sm and Au in the learned potential, 71 to 323 atoms, 124018 configurations: 85 s on one NVIDIA H100
